# HSE06 under pressure for F1-1: Li18ScAlCrGa2FeP12

Its self-consistent runs, the preliminary ones and those for corrections included. Energies and band edges depend on the cutoff and k-points, and different programs and functionals share no zero. A gap that is reported also takes in k-points off these meshes
| Program | Functional | Cutoff (eV) | Cell | Å³/atom | k-points | Energy (eV) | Band edges on its mesh (eV) | Pressure (GPa) | Largest force (eV/Å) |
| --- | --- | --- | --- | --- | --- | --- | --- | --- | --- |
| Our DFT code | r2scan+rvv10 (spin) | 500 | Li18Sc1Cr1Fe1Ga2Al1P12 | 16.377 | 27 | −30947.72957 | 5.0879 5.6862 | 0.252 | 0.0013 |
| Our DFT code | r2scan+rvv10 (spin) | 500 | Li18Sc1Cr1Fe1Ga2Al1P12 | 16.542 | 27 | −30947.71937 | 4.9989 5.5952 | −0.212 | 0.0011 |
| Our DFT code | r2scan+rvv10 (spin) | 500 | Li18Sc1Cr1Fe1Ga2Al1P12 | 16.542 | 27 | −30947.72852 | 4.9979 5.6032 | −0.248 | 0.0005 |
| Our DFT code | r2scan+rvv10 (spin) | 500 | Li18Sc1Cr1Fe1Ga2Al1P12 | 16.542 | 27 | −30947.71365 | 4.9987 5.6146 | −0.207 | 0.0014 |
| Our DFT code | r2scan+rvv10 (spin) | 500 | Li18Sc1Cr1Fe1Ga2Al1P12 | 16.377 | 27 | −30947.72652 | 5.0879 5.6934 | 0.224 | 0.0002 |
| Our DFT code | r2scan+rvv10 (spin) | 500 | Li18Sc1Cr1Fe1Ga2Al1P12 | 16.053 | 27 | −30947.67690 | 5.2706 5.8539 | 1.259 | 0.0017 |
| Our DFT code | r2scan+rvv10 (spin) | 500 | Li18Sc1Cr1Fe1Ga2Al1P12 | 16.708 | 27 | −30947.71143 | 4.9098 5.5227 | −0.675 | 0.0010 |
| Our DFT code | hse06 (spin) | 500 | Li18Sc1Cr1Fe1Ga2Al1P12 | 16.377 | 5 | −30882.65422 | 4.4051 5.9077 |  |  |
| Our DFT code | r2scan+rvv10 (spin) | 500 | Li18Sc1Cr1Fe1Ga2Al1P12 | 16.053 | 27 | −30947.67690 | 5.2706 5.8540 |  |  |
| Our DFT code | r2scan+rvv10 (spin) | 500 | Li18Sc1Cr1Fe1Ga2Al1P12 | 16.377 | 27 | −30947.72957 | 5.0879 5.6862 |  |  |
| Our DFT code | r2scan+rvv10 (spin) | 500 | Li18Sc1Cr1Fe1Ga2Al1P12 | 16.708 | 27 | −30947.71143 | 4.9098 5.5227 |  |  |
| Our DFT code | hse06 (spin) | 500 | Li18Sc1Cr1Fe1Ga2Al1P12 | 16.053 | 5 | −30882.59285 | 4.5483 6.0326 |  |  |
| Our DFT code | hse06 (spin) | 500 | Li18Sc1Cr1Fe1Ga2Al1P12 | 16.377 | 5 | −30882.67920 | 4.3741 5.8632 |  |  |
| Our DFT code | hse06 (spin) | 500 | Li18Sc1Cr1Fe1Ga2Al1P12 | 16.708 | 5 | −30882.69458 | 4.2043 5.6980 |  |  |
